# Phonons of F3-1 in DFT: Sr5Ti9Hg3PbO27

Calculated with VASP (r²SCAN+rVV10) and phonopy.

## The displacements

| Run | Atom | Displacement (Å) | Energy above the undisplaced cell (meV) | Restoring force over displacement (eV/Å²) | Electronic steps |
| --- | --- | --- | --- | --- | --- |
| 1 | O 1 | 0.0064 −0.0190 −0.0000 | 1.35 | 6.172 | 12 |
| 2 | O 1 | −0.0200 0.0000 0.0000 | 2.47 | 12.166 | 12 |
| 3 | O 1 | 0.0000 0.0003 −0.0200 | 2.24 | 10.763 | 12 |
| 4 | O 3 | 0.0064 −0.0190 −0.0000 | 3.26 | 17.033 | 12 |
| 5 | O 3 | −0.0200 0.0000 0.0000 | 1.29 | 5.923 | 12 |
| 6 | O 3 | 0.0000 0.0003 −0.0200 | 1.39 | 6.649 | 12 |
| 7 | O 5 | 0.0064 −0.0190 −0.0000 | 1.89 | 9.109 | 12 |
| 8 | O 5 | −0.0200 0.0000 0.0000 | 2.52 | 13.074 | 12 |
| 9 | O 5 | 0.0000 0.0003 −0.0200 | 2.74 | 13.429 | 12 |
| 10 | O 7 | 0.0064 −0.0190 −0.0000 | 1.43 | 7.133 | 12 |
| 11 | O 7 | −0.0200 0.0000 0.0000 | 2.86 | 14.239 | 12 |
| 12 | O 7 | 0.0000 0.0003 −0.0200 | 2.78 | 13.393 | 12 |
| 13 | O 9 | 0.0064 −0.0190 −0.0000 | 3.35 | 17.769 | 12 |
| 14 | O 9 | −0.0200 0.0000 0.0000 | 1.29 | 6.058 | 12 |
| 15 | O 9 | 0.0000 0.0003 −0.0200 | 1.47 | 7.372 | 12 |
| 16 | O 11 | 0.0064 −0.0190 −0.0000 | 1.48 | 6.591 | 12 |
| 17 | O 11 | −0.0200 0.0000 0.0000 | 3.10 | 14.224 | 12 |
| 18 | O 11 | 0.0000 0.0003 −0.0200 | 2.91 | 13.569 | 12 |
| 19 | O 13 | 0.0064 −0.0190 −0.0000 | 1.44 | 6.602 | 12 |
| 20 | O 13 | −0.0200 0.0000 0.0000 | 2.73 | 13.868 | 12 |
| 21 | O 13 | 0.0000 0.0003 −0.0200 | 3.05 | 15.056 | 12 |
| 22 | O 15 | 0.0064 −0.0190 −0.0000 | 3.37 | 17.624 | 12 |
| 23 | O 15 | −0.0200 0.0000 0.0000 | 1.20 | 5.994 | 12 |
| 24 | O 15 | 0.0000 0.0003 −0.0200 | 1.70 | 7.923 | 12 |
| 25 | O 17 | 0.0064 −0.0190 −0.0000 | 2.07 | 10.335 | 12 |
| 26 | O 17 | −0.0200 0.0000 0.0000 | 2.88 | 14.499 | 12 |
| 27 | O 17 | 0.0000 0.0003 −0.0200 | 3.01 | 14.481 | 12 |
| 28 | O 19 | 0.0064 −0.0190 −0.0000 | 1.55 | 7.102 | 12 |
| 29 | O 19 | −0.0200 0.0000 0.0000 | 2.85 | 13.842 | 12 |
| 30 | O 19 | 0.0000 0.0003 −0.0200 | 2.38 | 10.687 | 12 |
| 31 | O 21 | 0.0064 −0.0190 −0.0000 | 3.63 | 18.387 | 12 |
| 32 | O 21 | −0.0200 0.0000 0.0000 | 1.32 | 6.486 | 12 |
| 33 | O 21 | 0.0000 0.0003 −0.0200 | 1.69 | 8.242 | 12 |
| 34 | O 23 | 0.0064 −0.0190 −0.0000 | 2.10 | 9.828 | 12 |
| 35 | O 23 | −0.0200 0.0000 0.0000 | 2.69 | 13.775 | 12 |
| 36 | O 23 | 0.0000 0.0003 −0.0200 | 2.99 | 14.577 | 12 |
| 37 | O 25 | 0.0064 −0.0190 −0.0000 | 1.53 | 7.587 | 12 |
| 38 | O 25 | −0.0200 0.0000 0.0000 | 2.47 | 12.157 | 12 |
| 39 | O 25 | 0.0000 0.0003 −0.0200 | 3.15 | 15.020 | 12 |
| 40 | O 27 | 0.0064 −0.0190 −0.0000 | 2.92 | 15.857 | 12 |
| 41 | O 27 | −0.0200 0.0000 0.0000 | 1.39 | 6.421 | 12 |
| 42 | O 27 | 0.0000 0.0003 −0.0200 | 1.60 | 7.524 | 12 |
| 43 | O 29 | 0.0064 −0.0190 −0.0000 | 1.74 | 8.499 | 12 |
| 44 | O 29 | −0.0200 0.0000 0.0000 | 2.82 | 14.202 | 12 |
| 45 | O 29 | 0.0000 0.0003 −0.0200 | 2.35 | 11.069 | 12 |
| 46 | O 31 | 0.0064 −0.0190 −0.0000 | 1.79 | 8.739 | 12 |
| 47 | O 31 | −0.0200 0.0000 0.0000 | 1.83 | 10.654 | 12 |
| 48 | O 31 | 0.0000 0.0003 −0.0200 | 2.31 | 11.070 | 12 |
| 49 | O 33 | 0.0064 −0.0190 −0.0000 | 2.35 | 12.211 | 12 |
| 50 | O 33 | −0.0200 0.0000 0.0000 | 1.44 | 7.213 | 12 |
| 51 | O 33 | 0.0000 0.0003 −0.0200 | 1.28 | 5.829 | 12 |
| 52 | O 35 | 0.0064 −0.0190 −0.0000 | 2.13 | 11.158 | 12 |
| 53 | O 35 | −0.0200 0.0000 0.0000 | 2.04 | 10.774 | 12 |
| 54 | O 35 | 0.0000 0.0003 −0.0200 | 2.51 | 12.516 | 12 |
| 55 | O 37 | 0.0064 −0.0190 −0.0000 | 1.44 | 6.728 | 12 |
| 56 | O 37 | −0.0200 0.0000 0.0000 | 2.41 | 12.267 | 12 |
| 57 | O 37 | 0.0000 0.0003 −0.0200 | 2.23 | 10.710 | 12 |
| 58 | O 39 | 0.0064 −0.0190 −0.0000 | 3.56 | 19.930 | 12 |
| 59 | O 39 | −0.0200 0.0000 0.0000 | 1.31 | 5.894 | 12 |
| 60 | O 39 | 0.0000 0.0003 −0.0200 | 1.62 | 7.557 | 12 |
| 61 | O 41 | 0.0064 −0.0190 −0.0000 | 2.02 | 9.346 | 12 |
| 62 | O 41 | −0.0200 0.0000 0.0000 | 2.25 | 11.371 | 12 |
| 63 | O 41 | 0.0000 0.0003 −0.0200 | 1.77 | 8.406 | 12 |
| 64 | O 43 | 0.0064 −0.0190 −0.0000 | 1.63 | 8.613 | 12 |
| 65 | O 43 | −0.0200 0.0000 0.0000 | 2.28 | 10.932 | 12 |
| 66 | O 43 | 0.0000 0.0003 −0.0200 | 1.85 | 8.837 | 12 |
| 67 | O 45 | 0.0064 −0.0190 −0.0000 | 3.45 | 18.615 | 12 |
| 68 | O 45 | −0.0200 0.0000 0.0000 | 1.23 | 5.710 | 12 |
| 69 | O 45 | 0.0000 0.0003 −0.0200 | 1.63 | 8.058 | 12 |
| 70 | O 47 | 0.0064 −0.0190 −0.0000 | 1.36 | 7.501 | 12 |
| 71 | O 47 | −0.0200 0.0000 0.0000 | 1.99 | 10.153 | 12 |
| 72 | O 47 | 0.0000 0.0003 −0.0200 | 2.21 | 11.011 | 12 |
| 73 | O 49 | 0.0064 −0.0190 −0.0000 | 2.10 | 9.479 | 12 |
| 74 | O 49 | −0.0200 0.0000 0.0000 | 2.47 | 13.507 | 12 |
| 75 | O 49 | 0.0000 0.0003 −0.0200 | 2.29 | 10.982 | 12 |
| 76 | O 51 | 0.0064 −0.0190 −0.0000 | 3.33 | 18.021 | 12 |
| 77 | O 51 | −0.0200 0.0000 0.0000 | 1.21 | 5.958 | 12 |
| 78 | O 51 | 0.0000 0.0003 −0.0200 | 1.76 | 8.699 | 12 |
| 79 | O 53 | 0.0064 −0.0190 −0.0000 | 2.03 | 10.044 | 12 |
| 80 | O 53 | −0.0200 0.0000 0.0000 | 2.80 | 14.482 | 12 |
| 81 | O 53 | 0.0000 0.0003 −0.0200 | 2.89 | 13.912 | 12 |
| 82 | Ti 55 | 0.0064 −0.0190 −0.0000 | 4.20 | 20.714 | 12 |
| 83 | Ti 55 | −0.0200 0.0000 0.0000 | 4.16 | 20.710 | 12 |
| 84 | Ti 55 | 0.0000 0.0003 −0.0200 | 3.67 | 19.636 | 12 |
| 85 | Ti 57 | 0.0064 −0.0190 −0.0000 | 3.89 | 19.253 | 12 |
| 86 | Ti 57 | −0.0200 0.0000 0.0000 | 3.98 | 19.504 | 12 |
| 87 | Ti 57 | 0.0000 0.0003 −0.0200 | 3.38 | 18.396 | 12 |
| 88 | Ti 59 | 0.0064 −0.0190 −0.0000 | 3.30 | 16.445 | 12 |
| 89 | Ti 59 | −0.0200 0.0000 0.0000 | 2.84 | 14.810 | 12 |
| 90 | Ti 59 | 0.0000 0.0003 −0.0200 | 3.80 | 19.198 | 12 |
| 91 | Ti 61 | 0.0064 −0.0190 −0.0000 | 3.41 | 15.876 | 12 |
| 92 | Ti 61 | −0.0200 0.0000 0.0000 | 2.96 | 14.991 | 12 |
| 93 | Ti 61 | 0.0000 0.0003 −0.0200 | 3.79 | 20.970 | 12 |
| 94 | Ti 63 | 0.0064 −0.0190 −0.0000 | 4.62 | 22.277 | 12 |
| 95 | Ti 63 | −0.0200 0.0000 0.0000 | 3.42 | 16.325 | 12 |
| 96 | Ti 63 | 0.0000 0.0003 −0.0200 | 3.37 | 17.172 | 12 |
| 97 | Ti 65 | 0.0064 −0.0190 −0.0000 | 4.65 | 22.251 | 12 |
| 98 | Ti 65 | −0.0200 0.0000 0.0000 | 4.07 | 20.478 | 12 |
| 99 | Ti 65 | 0.0000 0.0003 −0.0200 | 3.60 | 18.820 | 12 |
| 100 | Ti 67 | 0.0064 −0.0190 −0.0000 | 4.17 | 20.910 | 12 |
| 101 | Ti 67 | −0.0200 0.0000 0.0000 | 3.73 | 18.242 | 12 |
| 102 | Ti 67 | 0.0000 0.0003 −0.0200 | 3.17 | 17.215 | 12 |
| 103 | Ti 69 | 0.0064 −0.0190 −0.0000 | 4.33 | 22.324 | 12 |
| 104 | Ti 69 | −0.0200 0.0000 0.0000 | 4.12 | 20.513 | 12 |
| 105 | Ti 69 | 0.0000 0.0003 −0.0200 | 3.75 | 19.447 | 12 |
| 106 | Ti 71 | 0.0064 −0.0190 −0.0000 | 4.00 | 19.872 | 12 |
| 107 | Ti 71 | −0.0200 0.0000 0.0000 | 4.03 | 21.058 | 12 |
| 108 | Ti 71 | 0.0000 0.0003 −0.0200 | 3.57 | 19.832 | 12 |
| 109 | Sr 73 | 0.0064 −0.0190 −0.0000 | 1.62 | 7.763 | 12 |
| 110 | Sr 73 | −0.0200 0.0000 0.0000 | 1.29 | 6.683 | 12 |
| 111 | Sr 73 | 0.0000 0.0003 −0.0200 | 1.28 | 6.364 | 12 |
| 112 | Sr 75 | 0.0064 −0.0190 −0.0000 | 1.44 | 7.201 | 12 |
| 113 | Sr 75 | −0.0200 0.0000 0.0000 | 1.22 | 6.277 | 12 |
| 114 | Sr 75 | 0.0000 0.0003 −0.0200 | 1.37 | 7.185 | 12 |
| 115 | Sr 77 | 0.0064 −0.0190 −0.0000 | 1.90 | 9.379 | 12 |
| 116 | Sr 77 | −0.0200 0.0000 0.0000 | 1.51 | 7.649 | 12 |
| 117 | Sr 77 | 0.0000 0.0003 −0.0200 | 1.31 | 6.647 | 12 |
| 118 | Sr 79 | 0.0064 −0.0190 −0.0000 | 1.49 | 7.440 | 12 |
| 119 | Sr 79 | −0.0200 0.0000 0.0000 | 1.27 | 6.329 | 12 |
| 120 | Sr 79 | 0.0000 0.0003 −0.0200 | 1.40 | 6.983 | 12 |
| 121 | Sr 81 | 0.0064 −0.0190 −0.0000 | 1.43 | 7.363 | 12 |
| 122 | Sr 81 | −0.0200 0.0000 0.0000 | 1.32 | 6.992 | 12 |
| 123 | Sr 81 | 0.0000 0.0003 −0.0200 | 1.39 | 7.068 | 12 |
| 124 | Hg 83 | 0.0064 −0.0190 −0.0000 | 2.10 | 10.157 | 12 |
| 125 | Hg 83 | −0.0200 0.0000 0.0000 | 1.62 | 7.538 | 12 |
| 126 | Hg 83 | 0.0000 0.0003 −0.0200 | 0.94 | 4.775 | 12 |
| 127 | Hg 85 | 0.0064 −0.0190 −0.0000 | 1.34 | 6.566 | 12 |
| 128 | Hg 85 | −0.0200 0.0000 0.0000 | 1.22 | 5.886 | 12 |
| 129 | Hg 85 | 0.0000 0.0003 −0.0200 | 0.79 | 4.293 | 12 |
| 130 | Hg 87 | 0.0064 −0.0190 −0.0000 | 3.19 | 15.735 | 12 |
| 131 | Hg 87 | −0.0200 0.0000 0.0000 | 1.44 | 7.086 | 12 |
| 132 | Hg 87 | 0.0000 0.0003 −0.0200 | 0.91 | 4.593 | 12 |
| 133 | Pb 89 | 0.0064 −0.0190 −0.0000 | 1.32 | 6.481 | 12 |
| 134 | Pb 89 | −0.0200 0.0000 0.0000 | 1.24 | 6.480 | 12 |
| 135 | Pb 89 | 0.0000 0.0003 −0.0200 | 1.18 | 5.561 | 12 |
| 136 | O 1 | −0.0064 0.0190 0.0000 | 1.15 | 6.274 | 12 |
| 137 | O 1 | 0.0200 −0.0000 −0.0000 | 2.44 | 12.316 | 12 |
| 138 | O 1 | −0.0000 −0.0003 0.0200 | 2.06 | 10.822 | 12 |
| 139 | O 3 | −0.0064 0.0190 0.0000 | 3.73 | 17.964 | 12 |
| 140 | O 3 | 0.0200 −0.0000 −0.0000 | 1.12 | 6.099 | 12 |
| 141 | O 3 | −0.0000 −0.0003 0.0200 | 1.29 | 6.731 | 12 |
| 142 | O 5 | −0.0064 0.0190 0.0000 | 1.75 | 9.099 | 12 |
| 143 | O 5 | 0.0200 −0.0000 −0.0000 | 2.80 | 13.562 | 12 |
| 144 | O 5 | −0.0000 −0.0003 0.0200 | 2.71 | 13.771 | 12 |
| 145 | O 7 | −0.0064 0.0190 0.0000 | 1.39 | 7.000 | 12 |
| 146 | O 7 | 0.0200 −0.0000 −0.0000 | 2.74 | 13.801 | 12 |
| 147 | O 7 | −0.0000 −0.0003 0.0200 | 2.61 | 13.652 | 12 |
| 148 | O 9 | −0.0064 0.0190 0.0000 | 3.85 | 18.306 | 12 |
| 149 | O 9 | 0.0200 −0.0000 −0.0000 | 1.17 | 6.198 | 12 |
| 150 | O 9 | −0.0000 −0.0003 0.0200 | 1.47 | 7.380 | 12 |
| 151 | O 11 | −0.0064 0.0190 0.0000 | 1.14 | 6.496 | 12 |
| 152 | O 11 | 0.0200 −0.0000 −0.0000 | 2.53 | 13.906 | 12 |
| 153 | O 11 | −0.0000 −0.0003 0.0200 | 2.55 | 13.713 | 12 |
| 154 | O 13 | −0.0064 0.0190 0.0000 | 1.21 | 6.652 | 12 |
| 155 | O 13 | 0.0200 −0.0000 −0.0000 | 2.83 | 13.931 | 12 |
| 156 | O 13 | −0.0000 −0.0003 0.0200 | 2.91 | 14.765 | 12 |
| 157 | O 15 | −0.0064 0.0190 0.0000 | 3.68 | 17.642 | 12 |
| 158 | O 15 | 0.0200 −0.0000 −0.0000 | 1.20 | 5.991 | 12 |
| 159 | O 15 | −0.0000 −0.0003 0.0200 | 1.49 | 8.028 | 12 |
| 160 | O 17 | −0.0064 0.0190 0.0000 | 2.05 | 10.296 | 12 |
| 161 | O 17 | 0.0200 −0.0000 −0.0000 | 2.97 | 14.787 | 12 |
| 162 | O 17 | −0.0000 −0.0003 0.0200 | 2.73 | 14.285 | 12 |
| 163 | O 19 | −0.0064 0.0190 0.0000 | 1.27 | 6.979 | 12 |
| 164 | O 19 | 0.0200 −0.0000 −0.0000 | 2.63 | 13.531 | 12 |
| 165 | O 19 | −0.0000 −0.0003 0.0200 | 1.90 | 10.713 | 12 |
| 166 | O 21 | −0.0064 0.0190 0.0000 | 3.78 | 18.685 | 12 |
| 167 | O 21 | 0.0200 −0.0000 −0.0000 | 1.30 | 6.582 | 12 |
| 168 | O 21 | −0.0000 −0.0003 0.0200 | 1.59 | 8.198 | 12 |
| 169 | O 23 | −0.0064 0.0190 0.0000 | 1.83 | 9.817 | 12 |
| 170 | O 23 | 0.0200 −0.0000 −0.0000 | 2.81 | 13.770 | 12 |
| 171 | O 23 | −0.0000 −0.0003 0.0200 | 2.74 | 14.157 | 12 |
| 172 | O 25 | −0.0064 0.0190 0.0000 | 1.55 | 7.807 | 12 |
| 173 | O 25 | 0.0200 −0.0000 −0.0000 | 2.41 | 12.252 | 12 |
| 174 | O 25 | −0.0000 −0.0003 0.0200 | 2.76 | 14.597 | 12 |
| 175 | O 27 | −0.0064 0.0190 0.0000 | 3.49 | 16.200 | 12 |
| 176 | O 27 | 0.0200 −0.0000 −0.0000 | 1.21 | 6.582 | 12 |
| 177 | O 27 | −0.0000 −0.0003 0.0200 | 1.41 | 7.478 | 12 |
| 178 | O 29 | −0.0064 0.0190 0.0000 | 1.65 | 8.437 | 12 |
| 179 | O 29 | 0.0200 −0.0000 −0.0000 | 2.99 | 14.874 | 12 |
| 180 | O 29 | −0.0000 −0.0003 0.0200 | 2.08 | 11.093 | 12 |
| 181 | O 31 | −0.0064 0.0190 0.0000 | 1.60 | 8.195 | 12 |
| 182 | O 31 | 0.0200 −0.0000 −0.0000 | 2.37 | 10.395 | 12 |
| 183 | O 31 | −0.0000 −0.0003 0.0200 | 2.18 | 11.383 | 12 |
| 184 | O 33 | −0.0064 0.0190 0.0000 | 2.56 | 12.346 | 12 |
| 185 | O 33 | 0.0200 −0.0000 −0.0000 | 1.39 | 6.929 | 12 |
| 186 | O 33 | −0.0000 −0.0003 0.0200 | 1.04 | 5.799 | 12 |
| 187 | O 35 | −0.0064 0.0190 0.0000 | 2.35 | 11.256 | 12 |
| 188 | O 35 | 0.0200 −0.0000 −0.0000 | 2.23 | 10.611 | 12 |
| 189 | O 35 | −0.0000 −0.0003 0.0200 | 2.43 | 12.200 | 12 |
| 190 | O 37 | −0.0064 0.0190 0.0000 | 1.18 | 6.383 | 12 |
| 191 | O 37 | 0.0200 −0.0000 −0.0000 | 2.38 | 11.682 | 12 |
| 192 | O 37 | −0.0000 −0.0003 0.0200 | 2.07 | 10.739 | 12 |
| 193 | O 39 | −0.0064 0.0190 0.0000 | 4.48 | 20.294 | 12 |
| 194 | O 39 | 0.0200 −0.0000 −0.0000 | 1.06 | 5.935 | 12 |
| 195 | O 39 | −0.0000 −0.0003 0.0200 | 1.41 | 7.600 | 12 |
| 196 | O 41 | −0.0064 0.0190 0.0000 | 1.70 | 9.255 | 12 |
| 197 | O 41 | 0.0200 −0.0000 −0.0000 | 2.35 | 11.664 | 12 |
| 198 | O 41 | −0.0000 −0.0003 0.0200 | 1.62 | 8.613 | 12 |
| 199 | O 43 | −0.0064 0.0190 0.0000 | 1.92 | 9.170 | 12 |
| 200 | O 43 | 0.0200 −0.0000 −0.0000 | 2.10 | 10.959 | 12 |
| 201 | O 43 | −0.0000 −0.0003 0.0200 | 1.65 | 8.716 | 12 |
| 202 | O 45 | −0.0064 0.0190 0.0000 | 4.16 | 19.497 | 12 |
| 203 | O 45 | 0.0200 −0.0000 −0.0000 | 1.05 | 5.723 | 12 |
| 204 | O 45 | −0.0000 −0.0003 0.0200 | 1.58 | 7.969 | 12 |
| 205 | O 47 | −0.0064 0.0190 0.0000 | 1.64 | 7.453 | 12 |
| 206 | O 47 | 0.0200 −0.0000 −0.0000 | 2.02 | 9.905 | 12 |
| 207 | O 47 | −0.0000 −0.0003 0.0200 | 2.15 | 10.784 | 12 |
| 208 | O 49 | −0.0064 0.0190 0.0000 | 1.69 | 9.440 | 12 |
| 209 | O 49 | 0.0200 −0.0000 −0.0000 | 2.98 | 13.724 | 12 |
| 210 | O 49 | −0.0000 −0.0003 0.0200 | 2.07 | 10.791 | 12 |
| 211 | O 51 | −0.0064 0.0190 0.0000 | 4.01 | 18.712 | 12 |
| 212 | O 51 | 0.0200 −0.0000 −0.0000 | 1.17 | 5.938 | 12 |
| 213 | O 51 | −0.0000 −0.0003 0.0200 | 1.72 | 8.707 | 12 |
| 214 | O 53 | −0.0064 0.0190 0.0000 | 1.97 | 9.995 | 12 |
| 215 | O 53 | 0.0200 −0.0000 −0.0000 | 3.07 | 14.928 | 12 |
| 216 | O 53 | −0.0000 −0.0003 0.0200 | 2.71 | 14.121 | 12 |
| 217 | Ti 55 | −0.0064 0.0190 0.0000 | 4.07 | 20.654 | 12 |
| 218 | Ti 55 | 0.0200 −0.0000 −0.0000 | 4.06 | 20.430 | 12 |
| 219 | Ti 55 | −0.0000 −0.0003 0.0200 | 4.28 | 20.171 | 12 |
| 220 | Ti 57 | −0.0064 0.0190 0.0000 | 3.81 | 19.228 | 12 |
| 221 | Ti 57 | 0.0200 −0.0000 −0.0000 | 3.71 | 18.944 | 12 |
| 222 | Ti 57 | −0.0000 −0.0003 0.0200 | 4.11 | 19.013 | 12 |
| 223 | Ti 59 | −0.0064 0.0190 0.0000 | 3.21 | 16.162 | 12 |
| 224 | Ti 59 | 0.0200 −0.0000 −0.0000 | 3.23 | 15.548 | 12 |
| 225 | Ti 59 | −0.0000 −0.0003 0.0200 | 3.93 | 19.414 | 12 |
| 226 | Ti 61 | −0.0064 0.0190 0.0000 | 2.74 | 14.907 | 12 |
| 227 | Ti 61 | 0.0200 −0.0000 −0.0000 | 3.05 | 15.085 | 12 |
| 228 | Ti 61 | −0.0000 −0.0003 0.0200 | 4.73 | 21.612 | 12 |
| 229 | Ti 63 | −0.0064 0.0190 0.0000 | 4.04 | 21.086 | 12 |
| 230 | Ti 63 | 0.0200 −0.0000 −0.0000 | 3.06 | 16.093 | 12 |
| 231 | Ti 63 | −0.0000 −0.0003 0.0200 | 3.49 | 17.073 | 12 |
| 232 | Ti 65 | −0.0064 0.0190 0.0000 | 4.09 | 21.500 | 12 |
| 233 | Ti 65 | 0.0200 −0.0000 −0.0000 | 4.00 | 19.867 | 12 |
| 234 | Ti 65 | −0.0000 −0.0003 0.0200 | 3.89 | 18.625 | 12 |
| 235 | Ti 67 | −0.0064 0.0190 0.0000 | 3.98 | 19.879 | 12 |
| 236 | Ti 67 | 0.0200 −0.0000 −0.0000 | 3.43 | 17.524 | 12 |
| 237 | Ti 67 | −0.0000 −0.0003 0.0200 | 3.74 | 17.343 | 12 |
| 238 | Ti 69 | −0.0064 0.0190 0.0000 | 4.53 | 21.981 | 12 |
| 239 | Ti 69 | 0.0200 −0.0000 −0.0000 | 4.08 | 20.444 | 12 |
| 240 | Ti 69 | −0.0000 −0.0003 0.0200 | 4.09 | 19.765 | 12 |
| 241 | Ti 71 | −0.0064 0.0190 0.0000 | 3.94 | 19.831 | 12 |
| 242 | Ti 71 | 0.0200 −0.0000 −0.0000 | 4.37 | 20.968 | 12 |
| 243 | Ti 71 | −0.0000 −0.0003 0.0200 | 4.49 | 20.500 | 12 |
| 244 | Sr 73 | −0.0064 0.0190 0.0000 | 1.50 | 7.810 | 12 |
| 245 | Sr 73 | 0.0200 −0.0000 −0.0000 | 1.37 | 6.616 | 12 |
| 246 | Sr 73 | −0.0000 −0.0003 0.0200 | 1.27 | 6.394 | 12 |
| 247 | Sr 75 | −0.0064 0.0190 0.0000 | 1.44 | 7.223 | 12 |
| 248 | Sr 75 | 0.0200 −0.0000 −0.0000 | 1.29 | 6.314 | 12 |
| 249 | Sr 75 | −0.0000 −0.0003 0.0200 | 1.51 | 7.197 | 12 |
| 250 | Sr 77 | −0.0064 0.0190 0.0000 | 1.84 | 9.283 | 12 |
| 251 | Sr 77 | 0.0200 −0.0000 −0.0000 | 1.53 | 7.511 | 12 |
| 252 | Sr 77 | −0.0000 −0.0003 0.0200 | 1.38 | 6.731 | 12 |
| 253 | Sr 79 | −0.0064 0.0190 0.0000 | 1.48 | 7.450 | 12 |
| 254 | Sr 79 | 0.0200 −0.0000 −0.0000 | 1.25 | 6.308 | 12 |
| 255 | Sr 79 | −0.0000 −0.0003 0.0200 | 1.42 | 7.074 | 12 |
| 256 | Sr 81 | −0.0064 0.0190 0.0000 | 1.54 | 7.446 | 12 |
| 257 | Sr 81 | 0.0200 −0.0000 −0.0000 | 1.47 | 6.919 | 12 |
| 258 | Sr 81 | −0.0000 −0.0003 0.0200 | 1.46 | 7.183 | 12 |
| 259 | Hg 83 | −0.0064 0.0190 0.0000 | 1.96 | 10.099 | 12 |
| 260 | Hg 83 | 0.0200 −0.0000 −0.0000 | 1.40 | 7.564 | 12 |
| 261 | Hg 83 | −0.0000 −0.0003 0.0200 | 0.96 | 4.677 | 12 |
| 262 | Hg 85 | −0.0064 0.0190 0.0000 | 1.32 | 6.783 | 12 |
| 263 | Hg 85 | 0.0200 −0.0000 −0.0000 | 1.21 | 6.251 | 12 |
| 264 | Hg 85 | −0.0000 −0.0003 0.0200 | 0.93 | 4.328 | 12 |
| 265 | Hg 87 | −0.0064 0.0190 0.0000 | 3.11 | 15.815 | 12 |
| 266 | Hg 87 | 0.0200 −0.0000 −0.0000 | 1.36 | 6.977 | 12 |
| 267 | Hg 87 | −0.0000 −0.0003 0.0200 | 0.94 | 4.692 | 12 |
| 268 | Pb 89 | −0.0064 0.0190 0.0000 | 1.23 | 6.305 | 12 |
| 269 | Pb 89 | 0.0200 −0.0000 −0.0000 | 1.31 | 6.303 | 12 |
| 270 | Pb 89 | −0.0000 −0.0003 0.0200 | 1.08 | 5.752 | 12 |

## The run that the report quotes

```
DAV:   6    -0.144454450219E+04    0.94680E-03   -0.13116E-02 15056   0.466E-01    0.597E-01
DAV:   7    -0.144454440889E+04    0.93299E-04   -0.33935E-03 14624   0.263E-01    0.113E-01
DAV:   8    -0.144454452253E+04   -0.11364E-03   -0.94168E-04 14520   0.120E-01    0.788E-02
DAV:   9    -0.144454453108E+04   -0.85526E-05   -0.15501E-04 13528   0.601E-02    0.460E-02
DAV:  10    -0.144454453772E+04   -0.66368E-05   -0.45791E-05 11736   0.366E-02    0.443E-02
DAV:  11    -0.144454454109E+04   -0.33709E-05   -0.10924E-05  7216   0.243E-02    0.844E-03
DAV:  12    -0.144454454133E+04   -0.24053E-06   -0.68545E-06  6456   0.163E-02
   1 F= -.14445445E+04 E0= -.14445445E+04  d E =-.264324-115
```

```
  FREE ENERGIE OF THE ION-ELECTRON SYSTEM (eV)
  ---------------------------------------------------
  free  energy   TOTEN  =     -1444.54454133 eV

  energy  without entropy=    -1444.54454133  energy(sigma->0) =    -1444.54454133
 POSITION                                       TOTAL-FORCE (eV/Angst)
 -----------------------------------------------------------------------------------
     -4.69624     -4.58209     -1.85710        -0.006647      0.001267      0.000470
      0.80183     -4.58331     -1.85712         0.002156     -0.031798     -0.003115
     -8.58093     -2.31317     -1.26280         0.010468      0.043764     -0.015282
     -3.08287     -2.31439     -1.26282         0.001095     -0.002871      0.003189
    -10.41247     -0.20109     -0.79241        -0.040938      0.036761      0.025203
     -4.91441     -0.20231     -0.79242        -0.002789      0.001940     -0.000000
     -7.23073     -5.55365     -4.74083         0.005069      0.004051      0.014657
     -1.73267     -5.55487     -4.74084        -0.001664     -0.001189      0.001530
     -5.97781     -3.27125     -4.01092         0.000790     -0.020147      0.004772
     -0.47975     -3.27246     -4.01093         0.001698     -0.010004     -0.003511
    -10.07372     -1.03483     -3.29680         0.000751      0.018673     -0.004502
     -4.57566     -1.03605     -3.29681         0.016693      0.013747      0.011499
     -4.77704     -6.46501     -6.96662        -0.004457      0.006008      0.001094
      0.72102     -6.46623     -6.96664        -0.001212      0.004914      0.000417
     -8.83772     -4.14289     -6.48030         0.000772     -0.010900      0.004760
     -3.33965     -4.14411     -6.48032        -0.000941     -0.008451      0.005854
    -10.04639     -1.79139     -5.88563         0.000346      0.000735      0.006052
     -4.54833     -1.79261     -5.88564        -0.000835     -0.000292      0.006077
     -7.31978     -1.91130     -5.98941         0.005376      0.008233      0.011224
     -1.82172     -1.91252     -5.98943         0.002148      0.008767      0.009590
     -3.20576     -7.80642     -5.22708         0.001492     -0.000776      0.000712
      2.29230     -7.80764     -5.22709         0.000553      0.002298      0.001306
     -4.47817     -5.52723     -4.41922        -0.009783      0.007518      0.009879
      1.01990     -5.52845     -4.41923         0.001597      0.002632      0.002148
     -4.93667     -2.62611     -8.36102        -0.001689     -0.001929      0.004850
      0.56139     -2.62733     -8.36103         0.001362      0.003933      0.019990
     -8.58723     -0.54387     -7.95388         0.003992     -0.006724      0.003382
     -3.08916     -0.54509     -7.95389         0.005948     -0.010329      0.003592
     -7.42646     -6.48632     -7.33638        -0.002347      0.002285      0.005875
     -1.92840     -6.48753     -7.33640        -0.000636      0.000026      0.005740
     -6.94677     -3.97234    -11.37279        -0.002901     -0.032912      0.007182
     -1.44870     -3.97356    -11.37281        -0.025191     -0.007540      0.000506
     -6.39207     -1.32072    -10.43494         0.007784     -0.005812      0.006875
     -0.89401     -1.32194    -10.43495        -0.000694      0.022089      0.002446
     -4.16562     -6.94680     -9.51703        -0.006528     -0.006460      0.001668
      1.33244     -6.94802     -9.51705         0.007029      0.000449     -0.020635
     -7.08945     -7.56509     -9.98283        -0.019583      0.021163     -0.007164
     -1.59139     -7.56631     -9.98285         0.002598      0.006005      0.004855
     -5.89265     -5.03073     -9.09887         0.005405     -0.020940      0.003686
     -0.39458     -5.03195     -9.09888         0.004715     -0.034636      0.011991
     -7.68951     -3.13495     -8.70461         0.005614      0.004515      0.006297
     -2.19144     -3.13617     -8.70462        -0.009617      0.009166      0.008383
     -4.95173     -7.95330     -0.47905         0.008996      0.015768      0.013761
      0.54633     -7.95452     -0.47907         0.025536      0.019023      0.014206
     -8.72586     -6.03805     -0.05421         0.007002     -0.201412      0.039999
     -3.22780     -6.03927     -0.05422         0.004864     -0.012520     -0.000044
     -4.33762     -3.31612    -10.95525        -0.004209     -0.009061      0.001741
      1.16045     -3.31734    -10.95526         0.022367     -0.047910     -0.012157
     -7.35725     -0.93204     -3.26448        -0.000321      0.010746     -0.008446
     -1.85919     -0.93326     -3.26449        -0.014676      0.010983      0.006662
     -6.08662     -6.91990     -2.69158        -0.003132      0.012447     -0.007355
     -0.58855     -6.92111     -2.69159         0.001380     -0.022484      0.002133
     -7.54096     -4.63651     -2.18289        -0.019944     -0.029434      0.020341
     -2.04289     -4.63772     -2.18291        -0.010964     -0.000780      0.005578
     -8.80042     -5.96939     -5.80237        -0.004708      0.002668     -0.014934
     -3.30236     -5.97061     -5.80239         0.006461      0.002465     -0.014613
     -5.95915     -6.85253     -8.41466         0.010739      0.000564     -0.010163
     -0.46108     -6.85375     -8.41467        -0.005903      0.011526     -0.011066
     -3.21407     -7.72264    -10.99965        -0.014443     -0.006999     -0.004979
      2.28399     -7.72386    -10.99967        -0.000366     -0.125095      0.034186
     -5.97793     -3.27534     -9.72870         0.003665      0.026378     -0.008184
     -0.47986     -3.27656     -9.72872         0.043753      0.012780     -0.051378
     -8.73929     -4.32114     -0.61760        -0.091356      0.450874     -0.030802
     -3.24758     -4.30340     -0.61758         0.018399      0.014171     -0.001714
     -6.07810     -5.12969     -3.24523         0.041847     -0.005837     -0.036614
     -0.58004     -5.13091     -3.24525         0.009458      0.022964      0.005652
     -8.85978     -0.55844     -1.83506         0.029599     -0.106360      0.010386
     -3.36172     -0.55966     -1.83507        -0.004430     -0.004956     -0.026995
     -6.01854     -1.43189     -4.48124        -0.007299      0.001356     -0.002861
     -0.52048     -1.43311     -4.48125         0.011116     -0.010295     -0.000167
     -8.79481     -2.32047     -7.13330        -0.014812     -0.002117     -0.023750
     -3.29675     -2.32169     -7.13332        -0.005311     -0.002984     -0.019813
     -8.78936     -3.23918     -3.89239        -0.009910      0.012238      0.016546
     -3.29129     -3.24040     -3.89241        -0.000090      0.003189      0.000033
     -6.03573     -4.15209     -6.51595        -0.001220      0.000905     -0.003649
     -0.53766     -4.15331     -6.51596        -0.001315      0.001068     -0.003728
     -5.99499     -0.43522     -7.75421        -0.001233      0.000562     -0.000995
     -0.49692     -0.43644     -7.75423         0.000657     -0.003791      0.001659
     -3.33654     -6.94052     -2.55452         0.000632     -0.001182     -0.001052
      2.16152     -6.94174     -2.55453        -0.007864     -0.035170     -0.043749
     -6.01895     -7.82684     -5.15446        -0.003850     -0.007861     -0.000072
     -0.52088     -7.82806     -5.15448        -0.004566     -0.004480     -0.001152
     -8.72471     -5.01656     -9.10273        -0.002338      0.021849      0.021911
     -3.22664     -5.01778     -9.10274         0.007359      0.006039      0.004810
     -8.74291     -1.38433    -10.37867        -0.009679     -0.035629     -0.032103
     -3.24484     -1.38555    -10.37869        -0.000535     -0.000027      0.000543
     -5.97458     -5.90824    -11.72515         0.044974     -0.011029     -0.000750
     -0.47651     -5.90945    -11.72517        -0.025703      0.011102     -0.005132
     -6.03726     -2.51018     -1.22201        -0.030498      0.016920      0.003104
     -0.53920     -2.51139     -1.22203         0.044876     -0.018401      0.011626
 -----------------------------------------------------------------------------------
    total drift:                               -0.007548     -0.003886      0.010103
```

## Frequencies at the wave vectors that the supercell holds, in THz

(0.500, 0.000, 0.000): 1.53 1.69 1.77 1.81 1.87 1.92 2.00 2.07 2.19 2.27 2.56 2.76 2.86 3.05 3.10 3.21 3.26 3.32 3.41 3.45 3.50 3.53 3.66 3.73 3.75 3.90 3.94 4.06 4.13 4.28 4.41 4.66 4.83 4.98 5.09 5.19 5.22 5.53 5.65 5.76 5.80 5.91 6.00 6.04 6.11 6.20 6.45 6.56 6.61 6.73 6.82 6.98 7.02 7.19 7.32 7.40 7.42 7.59 7.71 7.81 8.00 8.03 8.12 8.18 8.46 8.61 8.69 8.83 8.90 9.00 9.20 9.28 9.42 9.49 9.67 9.84 9.90 9.92 10.07 10.18 10.33 10.38 10.41 10.57 10.73 10.84 10.87 11.06 11.33 11.45 11.57 11.82 11.97 12.10 12.25 12.35 12.68 12.76 13.29 13.37 13.66 13.67 13.81 13.89 14.08 14.23 14.33 14.40 14.42 14.58 14.69 14.81 14.96 15.12 15.24 15.37 15.51 15.56 15.71 15.99 16.11 16.50 16.73 17.03 17.29 17.56 20.94 21.61 22.92 23.39 23.54 23.70 24.07 24.39 24.47
